# A comparison of methods: K2TlAgHg2Sb6O18

The nominal charges in K2TlAgHg2Sb6O18 are K +1, Tl +1, Ag +1, Hg +1, Sb +5 and O -2.

VASP's OUTCAR for polymorph S932, relaxed in r2SCAN+D3(BJ)
  FREE ENERGIE OF THE ION-ELECTRON SYSTEM (eV)
  ---------------------------------------------------
  free  energy   TOTEN  =      -495.32278260 eV
  energy  without entropy=     -495.32278260  energy(sigma->0) =     -495.32278260
 Edisp (eV)   -2.84571
  in kB      -1.78450    -2.09044    -2.15427    -0.06229     0.03565    -0.05378
  external pressure =       -2.01 kB  Pullay stress =        0.00 kB
 VOLUME and BASIS-vectors are now :
 -----------------------------------------------------------------------------
  energy-cutoff  :      600.00
  volume of cell :      510.47
      direct lattice vectors                 reciprocal lattice vectors
     5.315012848 -0.003543621  0.004530499     0.188164050  0.044091035  0.013662777
    -2.068461544  8.825577052  0.005948708     0.000072457  0.113321572  0.003632816
    -0.708590698 -0.348434669 10.883156645    -0.000078370 -0.000080296  0.091877433
  length of vectors
     5.315015960  9.064732696 10.911764571     0.193743130  0.113379810  0.091877501

VASP's OUTCAR for polymorph S932, relaxed in r2SCAN+D4
  FREE ENERGIE OF THE ION-ELECTRON SYSTEM (eV)
  ---------------------------------------------------
  free  energy   TOTEN  =      -494.91711183 eV
  energy  without entropy=     -494.91711183  energy(sigma->0) =     -494.91711183
  Edisp (eV):   -2.42472
  in kB      -2.47446    -2.35424    -2.30623     0.03356     0.01474     0.00204
  external pressure =       -2.38 kB  Pullay stress =        0.00 kB
 VOLUME and BASIS-vectors are now :
 -----------------------------------------------------------------------------
  energy-cutoff  :      600.00
  volume of cell :      513.74
      direct lattice vectors                 reciprocal lattice vectors
     5.317976095 -0.012115988  0.007384534     0.188123805  0.044449181  0.013629540
    -2.083811900  8.827050633 -0.024986031     0.000252722  0.113359086  0.003992963
    -0.702559978 -0.384134905 10.949947034    -0.000126292  0.000228691  0.091324562
  length of vectors
     5.317995024  9.069714396 10.979184405     0.193783539  0.113429670  0.091324936

VASP's OUTCAR for polymorph S932, relaxed in r2SCAN+rVV10
  FREE ENERGIE OF THE ION-ELECTRON SYSTEM (eV)
  ---------------------------------------------------
  free  energy   TOTEN  =      -483.59528768 eV
  energy  without entropy=     -483.59528768  energy(sigma->0) =     -483.59528768
  in kB      -2.49415    -2.36422    -2.33196    -0.02073     0.05539     0.01702
  external pressure =       -2.40 kB  Pullay stress =        0.00 kB
 VOLUME and BASIS-vectors are now :
 -----------------------------------------------------------------------------
  energy-cutoff  :      600.00
  volume of cell :      511.01
      direct lattice vectors                 reciprocal lattice vectors
     5.317874634  0.007121528 -0.007850696     0.188006593  0.044159031  0.014008216
    -2.075365478  8.806012911  0.094044648    -0.000144730  0.113472369  0.004896417
    -0.701780965 -0.471449656 10.904900742     0.000136599 -0.000946803  0.091669747
  length of vectors
     5.317885197  9.047753845 10.937624124     0.193630394  0.113578055  0.091674738

VASP's OUTCAR for Hg2Sb2O7, relaxed in r2SCAN+D3(BJ)
  FREE ENERGIE OF THE ION-ELECTRON SYSTEM (eV)
  ---------------------------------------------------
  free  energy   TOTEN  =      -412.68171576 eV
  energy  without entropy=     -412.68171576  energy(sigma->0) =     -412.68171576
 Edisp (eV)   -2.62432
  in kB      -1.46295    -1.46295    -1.46295    -0.00000     0.00000     0.00000
  external pressure =       -1.46 kB  Pullay stress =        0.00 kB
 VOLUME and BASIS-vectors are now :
 -----------------------------------------------------------------------------
  energy-cutoff  :      600.00
  volume of cell :      279.23
      direct lattice vectors                 reciprocal lattice vectors
    -0.000000000  5.187755895  5.187755895    -0.096380788  0.096380788  0.096380788
     5.187755895 -0.000000000  5.187755895     0.096380788 -0.096380788  0.096380788
     5.187755895  5.187755895 -0.000000000     0.096380788  0.096380788 -0.096380788
  length of vectors
     7.336594746  7.336594746  7.336594746     0.166936421  0.166936421  0.166936421

VASP's OUTCAR for Hg2Sb2O7, relaxed in r2SCAN+D4
  FREE ENERGIE OF THE ION-ELECTRON SYSTEM (eV)
  ---------------------------------------------------
  free  energy   TOTEN  =      -412.43381444 eV
  energy  without entropy=     -412.43381444  energy(sigma->0) =     -412.43381444
  Edisp (eV):   -2.37220
  in kB      -1.10190    -1.10190    -1.10190    -0.00000     0.00000     0.00000
  external pressure =       -1.10 kB  Pullay stress =        0.00 kB
 VOLUME and BASIS-vectors are now :
 -----------------------------------------------------------------------------
  energy-cutoff  :      600.00
  volume of cell :      279.69
      direct lattice vectors                 reciprocal lattice vectors
     0.000000000  5.190596553  5.190596553    -0.096328041  0.096328041  0.096328041
     5.190596553 -0.000000000  5.190596553     0.096328041 -0.096328041  0.096328041
     5.190596553  5.190596553 -0.000000000     0.096328041  0.096328041 -0.096328041
  length of vectors
     7.340612041  7.340612041  7.340612041     0.166845062  0.166845062  0.166845062

VASP's OUTCAR for Hg2Sb2O7, relaxed in r2SCAN+rVV10
  FREE ENERGIE OF THE ION-ELECTRON SYSTEM (eV)
  ---------------------------------------------------
  free  energy   TOTEN  =      -403.99347817 eV
  energy  without entropy=     -403.99347817  energy(sigma->0) =     -403.99347817
  in kB      -1.03827    -1.03827    -1.03827     0.00000     0.00000    -0.00000
  external pressure =       -1.04 kB  Pullay stress =        0.00 kB
 VOLUME and BASIS-vectors are now :
 -----------------------------------------------------------------------------
  energy-cutoff  :      600.00
  volume of cell :      279.24
      direct lattice vectors                 reciprocal lattice vectors
     0.000000000  5.187816952  5.187816952    -0.096379653  0.096379653  0.096379653
     5.187816952  0.000000000  5.187816952     0.096379653 -0.096379653  0.096379653
     5.187816952  5.187816952 -0.000000000     0.096379653  0.096379653 -0.096379653
  length of vectors
     7.336681093  7.336681093  7.336681093     0.166934457  0.166934457  0.166934457

VASP's OUTCAR for KSbO3, relaxed in r2SCAN+D3(BJ)
  FREE ENERGIE OF THE ION-ELECTRON SYSTEM (eV)
  ---------------------------------------------------
  free  energy   TOTEN  =      -740.04970000 eV
  energy  without entropy=     -740.04970000  energy(sigma->0) =     -740.04970000
 Edisp (eV)   -6.18453
  in kB      -2.95592    -2.95592    -2.95592     0.00000     0.00000     0.00000
  external pressure =       -2.96 kB  Pullay stress =        0.00 kB
 VOLUME and BASIS-vectors are now :
 -----------------------------------------------------------------------------
  energy-cutoff  :      600.00
  volume of cell :      882.10
      direct lattice vectors                 reciprocal lattice vectors
     9.590473305  0.000000000  0.000000000     0.104270141  0.000000000  0.000000000
     0.000000000  9.590473305  0.000000000     0.000000000  0.104270141  0.000000000
     0.000000000  0.000000000  9.590473305     0.000000000  0.000000000  0.104270141
  length of vectors
     9.590473305  9.590473305  9.590473305     0.104270141  0.104270141  0.104270141

VASP's OUTCAR for KSbO3, relaxed in r2SCAN+D4
  FREE ENERGIE OF THE ION-ELECTRON SYSTEM (eV)
  ---------------------------------------------------
  free  energy   TOTEN  =      -738.25582385 eV
  energy  without entropy=     -738.25582385  energy(sigma->0) =     -738.25582385
  Edisp (eV):   -4.37085
  in kB      -2.94697    -2.94697    -2.94697     0.00000     0.00000     0.00000
  external pressure =       -2.95 kB  Pullay stress =        0.00 kB
 VOLUME and BASIS-vectors are now :
 -----------------------------------------------------------------------------
  energy-cutoff  :      600.00
  volume of cell :      885.92
      direct lattice vectors                 reciprocal lattice vectors
     9.604297672 -0.000000000  0.000000000     0.104120055  0.000000000  0.000000000
     0.000000000  9.604297672  0.000000000     0.000000000  0.104120055 -0.000000000
     0.000000000  0.000000000  9.604297672    -0.000000000  0.000000000  0.104120055
  length of vectors
     9.604297672  9.604297672  9.604297672     0.104120055  0.104120055  0.104120055

VASP's OUTCAR for KSbO3, relaxed in r2SCAN+rVV10
  FREE ENERGIE OF THE ION-ELECTRON SYSTEM (eV)
  ---------------------------------------------------
  free  energy   TOTEN  =      -719.48765629 eV
  energy  without entropy=     -719.48765629  energy(sigma->0) =     -719.48765629
  in kB      -2.76955    -2.76955    -2.76955    -0.00000     0.00000    -0.00000
  external pressure =       -2.77 kB  Pullay stress =        0.00 kB
 VOLUME and BASIS-vectors are now :
 -----------------------------------------------------------------------------
  energy-cutoff  :      600.00
  volume of cell :      882.96
      direct lattice vectors                 reciprocal lattice vectors
     9.593558291 -0.000000000  0.000000000     0.104236611  0.000000000  0.000000000
     0.000000000  9.593558291  0.000000000     0.000000000  0.104236611 -0.000000000
     0.000000000  0.000000000  9.593558291    -0.000000000  0.000000000  0.104236611
  length of vectors
     9.593558291  9.593558291  9.593558291     0.104236611  0.104236611  0.104236611

VASP's OUTCAR for TlSbO3, relaxed in r2SCAN+D3(BJ)
  FREE ENERGIE OF THE ION-ELECTRON SYSTEM (eV)
  ---------------------------------------------------
  free  energy   TOTEN  =      -208.59587175 eV
  energy  without entropy=     -208.59587175  energy(sigma->0) =     -208.59587175
 Edisp (eV)   -0.95203
  in kB      -2.41539    -2.41539    -2.39112     0.00002     0.00000     0.00000
  external pressure =       -2.41 kB  Pullay stress =        0.00 kB
 VOLUME and BASIS-vectors are now :
 -----------------------------------------------------------------------------
  energy-cutoff  :      600.00
  volume of cell :      174.53
      direct lattice vectors                 reciprocal lattice vectors
    -5.330959760 -0.000000000  0.000000000    -0.187583483 -0.108301374  0.094010885
     2.665479880 -4.616746579  0.000000000     0.000000000 -0.216602749  0.047005442
     2.665479880  1.538915526  7.091377426     0.000000000  0.000000000  0.141016327
  length of vectors
     5.330959760  5.330959760  7.730503075     0.236124538  0.221644451  0.141016327

VASP's OUTCAR for TlSbO3, relaxed in r2SCAN+D4
  FREE ENERGIE OF THE ION-ELECTRON SYSTEM (eV)
  ---------------------------------------------------
  free  energy   TOTEN  =      -208.58172549 eV
  energy  without entropy=     -208.58172549  energy(sigma->0) =     -208.58172549
  Edisp (eV):   -0.92021
  in kB      -0.10453    -0.10453     0.59810     0.00001    -0.00000    -0.00000
  external pressure =        0.13 kB  Pullay stress =        0.00 kB
 VOLUME and BASIS-vectors are now :
 -----------------------------------------------------------------------------
  energy-cutoff  :      600.00
  volume of cell :      181.11
      direct lattice vectors                 reciprocal lattice vectors
    -5.334867016 -0.000000000  0.000000000    -0.187446097 -0.108222055  0.090728273
     2.667433508 -4.620130362  0.000000000     0.000000000 -0.216444109  0.045364136
     2.667433508  1.540043454  7.347948407     0.000000000  0.000000000  0.136092409
  length of vectors
     5.334867016  5.334867016  7.967388603     0.234690587  0.221146913  0.136092409

VASP's OUTCAR for TlSbO3, relaxed in r2SCAN+rVV10
  FREE ENERGIE OF THE ION-ELECTRON SYSTEM (eV)
  ---------------------------------------------------
  free  energy   TOTEN  =      -204.64903566 eV
  energy  without entropy=     -204.64903566  energy(sigma->0) =     -204.64903566
  in kB      -2.08487    -2.08487    -2.42021    -0.00002     0.00000    -0.00000
  external pressure =       -2.20 kB  Pullay stress =        0.00 kB
 VOLUME and BASIS-vectors are now :
 -----------------------------------------------------------------------------
  energy-cutoff  :      600.00
  volume of cell :      173.22
      direct lattice vectors                 reciprocal lattice vectors
    -2.664756890  4.615494323 -0.000000000    -0.187634377  0.108330758  0.047335185
     2.664756890  4.615494323 -0.000000000     0.187634377  0.108330758 -0.094670371
    -2.664756890 -1.538498108 -7.041977996     0.000000000 -0.000000000 -0.142005556
  length of vectors
     5.329513779  5.329513779  7.684878646     0.221772028  0.236441730  0.142005556

VASP's OUTCAR for KSb5O13, relaxed in r2SCAN+D3(BJ)
  FREE ENERGIE OF THE ION-ELECTRON SYSTEM (eV)
  ---------------------------------------------------
  free  energy   TOTEN  =      -494.02525013 eV
  energy  without entropy=     -494.02525013  energy(sigma->0) =     -494.02525013
 Edisp (eV)   -3.93417
  in kB      -2.29481    -2.29580    -2.24933     0.00000     0.00000     0.00000
  external pressure =       -2.28 kB  Pullay stress =        0.00 kB
 VOLUME and BASIS-vectors are now :
 -----------------------------------------------------------------------------
  energy-cutoff  :      600.00
  volume of cell :      495.95
      direct lattice vectors                 reciprocal lattice vectors
     3.297616861 -4.473110389  0.000000000     0.151624649 -0.111779043  0.000000000
     3.297616861  4.473110389  0.000000000     0.151624649  0.111779043 -0.000000000
     0.000000000  0.000000000 16.811317658    -0.000000000  0.000000000  0.059483737
  length of vectors
     5.557246937  5.557246937 16.811317658     0.188373535  0.188373535  0.059483737

VASP's OUTCAR for KSb5O13, relaxed in r2SCAN+D4
  FREE ENERGIE OF THE ION-ELECTRON SYSTEM (eV)
  ---------------------------------------------------
  free  energy   TOTEN  =      -493.62219833 eV
  energy  without entropy=     -493.62219833  energy(sigma->0) =     -493.62219833
  Edisp (eV):   -3.52538
  in kB      -2.44333    -2.46665    -2.31244     0.00000     0.00000     0.00000
  external pressure =       -2.41 kB  Pullay stress =        0.00 kB
 VOLUME and BASIS-vectors are now :
 -----------------------------------------------------------------------------
  energy-cutoff  :      600.00
  volume of cell :      496.74
      direct lattice vectors                 reciprocal lattice vectors
     3.298924476 -4.475450879  0.000000000     0.151564549 -0.111720587  0.000000000
     3.298924476  4.475450879  0.000000000     0.151564549  0.111720587 -0.000000000
     0.000000000  0.000000000 16.822383432    -0.000000000  0.000000000  0.059444609
  length of vectors
     5.559906768  5.559906768 16.822383432     0.188290473  0.188290473  0.059444609

VASP's OUTCAR for KSb5O13, relaxed in r2SCAN+rVV10
  FREE ENERGIE OF THE ION-ELECTRON SYSTEM (eV)
  ---------------------------------------------------
  free  energy   TOTEN  =      -481.07874632 eV
  energy  without entropy=     -481.07874632  energy(sigma->0) =     -481.07874632
  in kB      -3.73920    -3.95105    -3.73595     0.00000     0.00000     0.00000
  external pressure =       -3.81 kB  Pullay stress =        0.00 kB
 VOLUME and BASIS-vectors are now :
 -----------------------------------------------------------------------------
  energy-cutoff  :      600.00
  volume of cell :      496.70
      direct lattice vectors                 reciprocal lattice vectors
     3.298406365 -4.475786515  0.000000000     0.151588357 -0.111712209  0.000000000
     3.298406365  4.475786515  0.000000000     0.151588357  0.111712209 -0.000000000
     0.000000000  0.000000000 16.822485836    -0.000000000  0.000000000  0.059444247
  length of vectors
     5.559869556  5.559869556 16.822485836     0.188304667  0.188304667  0.059444247

VASP's OUTCAR for Ag7Hg3, relaxed in r2SCAN+D3(BJ)
  FREE ENERGIE OF THE ION-ELECTRON SYSTEM (eV)
  ---------------------------------------------------
  free  energy   TOTEN  =      -285.16372012 eV
  energy  without entropy=     -285.15113608  energy(sigma->0) =     -285.15742810
 Edisp (eV)   -2.66134
  in kB      -4.37638    -6.83728   -11.00157     0.00000     0.00000     1.10508
  external pressure =       -7.41 kB  Pullay stress =        0.00 kB
 VOLUME and BASIS-vectors are now :
 -----------------------------------------------------------------------------
  energy-cutoff  :      600.00
  volume of cell :      180.81
      direct lattice vectors                 reciprocal lattice vectors
    -0.000000000  4.213613935 -0.000000000     0.066721272  0.237325967  0.014298061
    -1.227112985 -0.000000000  5.726268627    -0.000461041  0.000000000  0.174534992
     7.489622315 -2.106806967  0.019784143     0.133442543  0.000000000  0.028596122
  length of vectors
     4.213613935  5.856275152  7.780325792     0.246940837  0.174535601  0.136472160

VASP's OUTCAR for Ag7Hg3, relaxed in r2SCAN+D4
  FREE ENERGIE OF THE ION-ELECTRON SYSTEM (eV)
  ---------------------------------------------------
  free  energy   TOTEN  =      -284.43080290 eV
  energy  without entropy=     -284.41830603  energy(sigma->0) =     -284.42455447
  Edisp (eV):   -1.90929
  in kB      -4.05342    -6.24466   -10.38901     0.00000    -0.00000     1.20968
  external pressure =       -6.90 kB  Pullay stress =        0.00 kB
 VOLUME and BASIS-vectors are now :
 -----------------------------------------------------------------------------
  energy-cutoff  :      600.00
  volume of cell :      182.33
      direct lattice vectors                 reciprocal lattice vectors
     0.000000000  4.225585391  0.000000000     0.066530487  0.236653601  0.014292894
    -1.233458014  0.000000000  5.741493727    -0.000377854 -0.000000000  0.174089528
     7.511848878 -2.112792695  0.016304156     0.133060975 -0.000000000  0.028585789
  length of vectors
     4.225585391  5.872492562  7.803334695     0.246242806  0.174089938  0.136096915

VASP's OUTCAR for Ag7Hg3, relaxed in r2SCAN+rVV10
  FREE ENERGIE OF THE ION-ELECTRON SYSTEM (eV)
  ---------------------------------------------------
  free  energy   TOTEN  =      -277.40252875 eV
  energy  without entropy=     -277.38998759  energy(sigma->0) =     -277.39625817
  in kB      -5.01475    -6.22699   -11.34311     0.00000    -0.00000     1.62694
  external pressure =       -7.53 kB  Pullay stress =        0.00 kB
 VOLUME and BASIS-vectors are now :
 -----------------------------------------------------------------------------
  energy-cutoff  :      600.00
  volume of cell :      181.50
      direct lattice vectors                 reciprocal lattice vectors
     0.000000000  4.209344078  0.000000000     0.066608720  0.237566704  0.014192106
    -1.223887211  0.000000000  5.744148128     0.000673013 -0.000000000  0.174233615
     7.512707786 -2.104672039 -0.029019355     0.133217439 -0.000000000  0.028384212
  length of vectors
     4.209344078  5.873085869  7.802003896     0.247135745  0.174234914  0.136207744

VASP's OUTCAR for Ag5Hg3, relaxed in r2SCAN+D3(BJ)
  FREE ENERGIE OF THE ION-ELECTRON SYSTEM (eV)
  ---------------------------------------------------
  free  energy   TOTEN  =      -245.94679112 eV
  energy  without entropy=     -245.93647064  energy(sigma->0) =     -245.94163088
 Edisp (eV)   -2.09195
  in kB      -7.88246    -3.05537    -9.14333    -0.00000     0.00000     0.00000
  external pressure =       -6.69 kB  Pullay stress =        0.00 kB
 VOLUME and BASIS-vectors are now :
 -----------------------------------------------------------------------------
  energy-cutoff  :      600.00
  volume of cell :      147.63
      direct lattice vectors                 reciprocal lattice vectors
     0.000000000  0.000000000  4.243642215    -0.000000000  0.000000000  0.235646633
     4.166643280 -4.174774684  0.000000000     0.120000674 -0.119766943  0.000000000
     4.166643280  4.174774684  0.000000000     0.120000674  0.119766943 -0.000000000
  length of vectors
     4.243642215  5.898276010  5.898276010     0.235646633  0.169541388  0.169541388

VASP's OUTCAR for Ag5Hg3, relaxed in r2SCAN+D4
  FREE ENERGIE OF THE ION-ELECTRON SYSTEM (eV)
  ---------------------------------------------------
  free  energy   TOTEN  =      -245.37572986 eV
  energy  without entropy=     -245.36522700  energy(sigma->0) =     -245.37047843
  Edisp (eV):   -1.50612
  in kB      -7.83958    -2.61126    -9.04938     0.00000     0.00000     0.00000
  external pressure =       -6.50 kB  Pullay stress =        0.00 kB
 VOLUME and BASIS-vectors are now :
 -----------------------------------------------------------------------------
  energy-cutoff  :      600.00
  volume of cell :      148.92
      direct lattice vectors                 reciprocal lattice vectors
     0.000000000  0.000000000  4.259679680    -0.000000000  0.000000000  0.234759436
     4.181287431 -4.180657882  0.000000000     0.119580394 -0.119598402  0.000000000
     4.181287431  4.180657882  0.000000000     0.119580394  0.119598402 -0.000000000
  length of vectors
     4.259679680  5.912788251  5.912788251     0.234759436  0.169124949  0.169124949

VASP's OUTCAR for Ag5Hg3, relaxed in r2SCAN+rVV10
  FREE ENERGIE OF THE ION-ELECTRON SYSTEM (eV)
  ---------------------------------------------------
  free  energy   TOTEN  =      -239.74718608 eV
  energy  without entropy=     -239.73676156  energy(sigma->0) =     -239.74197382
  in kB      -7.68324    -2.70380    -9.36980    -0.00000     0.00000     0.00000
  external pressure =       -6.59 kB  Pullay stress =        0.00 kB
 VOLUME and BASIS-vectors are now :
 -----------------------------------------------------------------------------
  energy-cutoff  :      600.00
  volume of cell :      148.09
      direct lattice vectors                 reciprocal lattice vectors
     0.000000000  0.000000000  4.252093392    -0.000000000  0.000000000  0.235178278
     4.169900200 -4.175993314  0.000000000     0.119906946 -0.119731992  0.000000000
     4.169900200  4.175993314  0.000000000     0.119906946  0.119731992 -0.000000000
  length of vectors
     4.252093392  5.901439472  5.901439472     0.235178278  0.169450364  0.169450364

VASP's OUTCAR for K2Sb4O11, relaxed in r2SCAN+D3(BJ)
  FREE ENERGIE OF THE ION-ELECTRON SYSTEM (eV)
  ---------------------------------------------------
  free  energy   TOTEN  =      -431.60703615 eV
  energy  without entropy=     -431.60703615  energy(sigma->0) =     -431.60703615
 Edisp (eV)   -3.12042
  in kB      -1.62736    -1.91875    -1.71511     0.00000    -0.00000     0.00234
  external pressure =       -1.75 kB  Pullay stress =        0.00 kB
 VOLUME and BASIS-vectors are now :
 -----------------------------------------------------------------------------
  energy-cutoff  :      600.00
  volume of cell :      524.53
      direct lattice vectors                 reciprocal lattice vectors
     0.549532824  0.000000000 -7.150528052    -0.000158562  0.000000000 -0.139861997
     0.000000000 -7.555079087 -0.000000000    -0.051496236 -0.132361288 -0.003957592
    -9.710293527  3.777539544  0.011008599    -0.102992472 -0.000000000 -0.007915184
  length of vectors
     7.171613330  7.555079087 10.419199901     0.139862087  0.142081088  0.103296173

VASP's OUTCAR for K2Sb4O11, relaxed in r2SCAN+D4
  FREE ENERGIE OF THE ION-ELECTRON SYSTEM (eV)
  ---------------------------------------------------
  free  energy   TOTEN  =      -431.03723491 eV
  energy  without entropy=     -431.03723491  energy(sigma->0) =     -431.03723491
  Edisp (eV):   -2.54019
  in kB      -2.04599    -2.24266    -2.26353     0.00000    -0.00000    -0.01564
  external pressure =       -2.18 kB  Pullay stress =        0.00 kB
 VOLUME and BASIS-vectors are now :
 -----------------------------------------------------------------------------
  energy-cutoff  :      600.00
  volume of cell :      526.58
      direct lattice vectors                 reciprocal lattice vectors
     0.554814594  0.000000000 -7.160199852    -0.000247352  0.000000000 -0.139680072
     0.000000000 -7.564872847 -0.000000000    -0.051432162 -0.132189928 -0.003985268
    -9.722877671  3.782436424  0.017217696    -0.102864324 -0.000000000 -0.007970536
  length of vectors
     7.181662841  7.564872847 10.432711629     0.139680291  0.141899002  0.103172663

VASP's OUTCAR for K2Sb4O11, relaxed in r2SCAN+rVV10
  FREE ENERGIE OF THE ION-ELECTRON SYSTEM (eV)
  ---------------------------------------------------
  free  energy   TOTEN  =      -419.94684782 eV
  energy  without entropy=     -419.94684782  energy(sigma->0) =     -419.94684782
  in kB      -1.71291    -1.26093    -1.88949     0.00000     0.00000     0.87209
  external pressure =       -1.62 kB  Pullay stress =        0.00 kB
 VOLUME and BASIS-vectors are now :
 -----------------------------------------------------------------------------
  energy-cutoff  :      600.00
  volume of cell :      524.13
      direct lattice vectors                 reciprocal lattice vectors
     0.554118917  0.000000000 -7.155133922     0.000257925 -0.000000000 -0.139739813
     0.000000000 -7.549689698  0.000000000    -0.051532141 -0.132455775 -0.003990832
    -9.701295636  3.774844849 -0.017906209    -0.103064283 -0.000000000 -0.007981663
  length of vectors
     7.176558312  7.549689698 10.409846842     0.139740051  0.142183053  0.103372885

VASP's OUTCAR for Ag5Hg8, relaxed in r2SCAN+D3(BJ)
  FREE ENERGIE OF THE ION-ELECTRON SYSTEM (eV)
  ---------------------------------------------------
  free  energy   TOTEN  =      -986.17267259 eV
  energy  without entropy=     -986.14326299  energy(sigma->0) =     -986.15796779
 Edisp (eV)   -6.32707
  in kB      -3.51716    -3.51716    -3.51716    -0.00000     0.00000    -0.00000
  external pressure =       -3.52 kB  Pullay stress =        0.00 kB
 VOLUME and BASIS-vectors are now :
 -----------------------------------------------------------------------------
  energy-cutoff  :      600.00
  volume of cell :      520.61
      direct lattice vectors                 reciprocal lattice vectors
    -5.067776170  5.067776170  5.067776170    -0.000000000  0.098662605  0.098662605
     5.067776170 -5.067776170  5.067776170     0.098662605  0.000000000  0.098662605
     5.067776170  5.067776170 -5.067776170     0.098662605  0.098662605  0.000000000
  length of vectors
     8.777645808  8.777645808  8.777645808     0.139529995  0.139529995  0.139529995

VASP's OUTCAR for Ag5Hg8, relaxed in r2SCAN+D4
  FREE ENERGIE OF THE ION-ELECTRON SYSTEM (eV)
  ---------------------------------------------------
  free  energy   TOTEN  =      -984.48748982 eV
  energy  without entropy=     -984.45645010  energy(sigma->0) =     -984.47196996
  Edisp (eV):   -4.58427
  in kB      -4.12819    -4.12819    -4.12819     0.00000    -0.00000    -0.00000
  external pressure =       -4.13 kB  Pullay stress =        0.00 kB
 VOLUME and BASIS-vectors are now :
 -----------------------------------------------------------------------------
  energy-cutoff  :      600.00
  volume of cell :      526.47
      direct lattice vectors                 reciprocal lattice vectors
    -5.086717104  5.086717104  5.086717104     0.000000000  0.098295225  0.098295225
     5.086717104 -5.086717104  5.086717104     0.098295225  0.000000000  0.098295225
     5.086717104  5.086717104 -5.086717104     0.098295225  0.098295225  0.000000000
  length of vectors
     8.810452468  8.810452468  8.810452468     0.139010440  0.139010440  0.139010440

VASP's OUTCAR for Ag5Hg8, relaxed in r2SCAN+rVV10
  FREE ENERGIE OF THE ION-ELECTRON SYSTEM (eV)
  ---------------------------------------------------
  free  energy   TOTEN  =      -966.08350721 eV
  energy  without entropy=     -966.05417375  energy(sigma->0) =     -966.06884048
  in kB      -3.60054    -3.60054    -3.60054     0.00000     0.00000    -0.00000
  external pressure =       -3.60 kB  Pullay stress =        0.00 kB
 VOLUME and BASIS-vectors are now :
 -----------------------------------------------------------------------------
  energy-cutoff  :      600.00
  volume of cell :      521.17
      direct lattice vectors                 reciprocal lattice vectors
    -5.069604992  5.069604992  5.069604992     0.000000000  0.098627013  0.098627013
     5.069604992 -5.069604992  5.069604992     0.098627013  0.000000000  0.098627013
     5.069604992  5.069604992 -5.069604992     0.098627013  0.098627013  0.000000000
  length of vectors
     8.780813421  8.780813421  8.780813421     0.139479660  0.139479660  0.139479660

VASP's OUTCAR for Hg, relaxed in r2SCAN+D3(BJ)
  FREE ENERGIE OF THE ION-ELECTRON SYSTEM (eV)
  ---------------------------------------------------
  free  energy   TOTEN  =       -49.46696277 eV
  energy  without entropy=      -49.46541757  energy(sigma->0) =      -49.46619017
 Edisp (eV)   -0.19231
  in kB       7.71885     1.60064    -0.44658     0.00000     0.00000     0.92879
  external pressure =        2.96 kB  Pullay stress =        0.00 kB
 VOLUME and BASIS-vectors are now :
 -----------------------------------------------------------------------------
  energy-cutoff  :      600.00
  volume of cell :       25.68
      direct lattice vectors                 reciprocal lattice vectors
    -0.338013734 -0.000000000  2.964209893    -0.037460972 -0.000000000  0.333086290
     2.349789741 -1.820210687  0.264272083     0.210090643 -0.274693476  0.023956982
     2.349789741  1.820210687  0.264272083     0.210090643  0.274693476  0.023956982
  length of vectors
     2.983419778  2.984043985  2.984043985     0.335186219  0.346653315  0.346653315

VASP's OUTCAR for Hg, relaxed in r2SCAN+D4
  FREE ENERGIE OF THE ION-ELECTRON SYSTEM (eV)
  ---------------------------------------------------
  free  energy   TOTEN  =       -49.41805359 eV
  energy  without entropy=      -49.41679010  energy(sigma->0) =      -49.41742184
  Edisp (eV):   -0.14072
  in kB       8.08190     1.85204    -0.38082     0.00000     0.00000     0.93636
  external pressure =        3.18 kB  Pullay stress =        0.00 kB
 VOLUME and BASIS-vectors are now :
 -----------------------------------------------------------------------------
  energy-cutoff  :      600.00
  volume of cell :       25.98
      direct lattice vectors                 reciprocal lattice vectors
    -0.333866045 -0.000000000  2.970357433    -0.038033455 -0.000000000  0.332384887
     2.357285624 -1.831829677  0.269734638     0.209414996 -0.272951141  0.023538095
     2.357285624  1.831829677  0.269734638     0.209414996  0.272951141  0.023538095
  length of vectors
     2.989061695  2.997524354  2.997524354     0.334553818  0.344834754  0.344834754

VASP's OUTCAR for Hg, relaxed in r2SCAN+rVV10
  FREE ENERGIE OF THE ION-ELECTRON SYSTEM (eV)
  ---------------------------------------------------
  free  energy   TOTEN  =      -146.06533120 eV
  energy  without entropy=     -146.06092479  energy(sigma->0) =     -146.06312800
  in kB      -3.04720    -3.58074     5.29700     0.89784    -0.54040    -0.64097
  external pressure =       -0.44 kB  Pullay stress =        0.00 kB
 VOLUME and BASIS-vectors are now :
 -----------------------------------------------------------------------------
  energy-cutoff  :      600.00
  volume of cell :       75.87
      direct lattice vectors                 reciprocal lattice vectors
     3.066490374  0.028750379  0.218739559     0.330932241 -0.113274116 -0.052774440
     1.026765218  2.886819758  0.242309703     0.000210925  0.350441313 -0.049017752
     1.824543585  1.229961579  8.801182741    -0.008230608 -0.006832923  0.116282250
  length of vectors
     3.074416497  3.073546668  9.072077073     0.353740463  0.353852933  0.116773257

VASP's OUTCAR for K2AgSb3O9, relaxed in r2SCAN+D3(BJ)
  FREE ENERGIE OF THE ION-ELECTRON SYSTEM (eV)
  ---------------------------------------------------
  free  energy   TOTEN  =      -771.11282688 eV
  energy  without entropy=     -771.11282688  energy(sigma->0) =     -771.11282688
 Edisp (eV)   -6.54927
  in kB      -2.26502    -2.26502    -2.26502     0.00000    -0.00000    -0.00000
  external pressure =       -2.27 kB  Pullay stress =        0.00 kB
 VOLUME and BASIS-vectors are now :
 -----------------------------------------------------------------------------
  energy-cutoff  :      600.00
  volume of cell :      855.83
      direct lattice vectors                 reciprocal lattice vectors
     9.494276868  0.000000000  0.000000000     0.105326610  0.000000000  0.000000000
     0.000000000  9.494276868  0.000000000     0.000000000  0.105326610  0.000000000
     0.000000000  0.000000000  9.494276868     0.000000000  0.000000000  0.105326610
  length of vectors
     9.494276868  9.494276868  9.494276868     0.105326610  0.105326610  0.105326610

VASP's OUTCAR for K2AgSb3O9, relaxed in r2SCAN+D4
  FREE ENERGIE OF THE ION-ELECTRON SYSTEM (eV)
  ---------------------------------------------------
  free  energy   TOTEN  =      -769.67504983 eV
  energy  without entropy=     -769.67504983  energy(sigma->0) =     -769.67504983
  Edisp (eV):   -5.09168
  in kB      -1.96034    -1.96034    -1.96034     0.00000     0.00000    -0.00000
  external pressure =       -1.96 kB  Pullay stress =        0.00 kB
 VOLUME and BASIS-vectors are now :
 -----------------------------------------------------------------------------
  energy-cutoff  :      600.00
  volume of cell :      858.76
      direct lattice vectors                 reciprocal lattice vectors
     9.505106455 -0.000000000  0.000000000     0.105206607  0.000000000  0.000000000
     0.000000000  9.505106455  0.000000000     0.000000000  0.105206607 -0.000000000
     0.000000000  0.000000000  9.505106455    -0.000000000  0.000000000  0.105206607
  length of vectors
     9.505106455  9.505106455  9.505106455     0.105206607  0.105206607  0.105206607

VASP's OUTCAR for K2AgSb3O9, relaxed in r2SCAN+rVV10
  FREE ENERGIE OF THE ION-ELECTRON SYSTEM (eV)
  ---------------------------------------------------
  free  energy   TOTEN  =      -749.13514419 eV
  energy  without entropy=     -749.13514419  energy(sigma->0) =     -749.13514419
  in kB      -2.65448    -2.65448    -2.65448     0.00000     0.00000     0.00000
  external pressure =       -2.65 kB  Pullay stress =        0.00 kB
 VOLUME and BASIS-vectors are now :
 -----------------------------------------------------------------------------
  energy-cutoff  :      600.00
  volume of cell :      856.98
      direct lattice vectors                 reciprocal lattice vectors
     9.498548489 -0.000000000  0.000000000     0.105279244  0.000000000  0.000000000
     0.000000000  9.498548489  0.000000000     0.000000000  0.105279244 -0.000000000
     0.000000000  0.000000000  9.498548489    -0.000000000  0.000000000  0.105279244
  length of vectors
     9.498548489  9.498548489  9.498548489     0.105279244  0.105279244  0.105279244

VASP's OUTCAR for Ag3Hg, relaxed in r2SCAN+D3(BJ)
  FREE ENERGIE OF THE ION-ELECTRON SYSTEM (eV)
  ---------------------------------------------------
  free  energy   TOTEN  =      -108.10578719 eV
  energy  without entropy=     -108.09871307  energy(sigma->0) =     -108.10225013
 Edisp (eV)   -1.07974
  in kB      -6.74322    -6.74322    -6.74322     0.00000     0.00000     0.00000
  external pressure =       -6.74 kB  Pullay stress =        0.00 kB
 VOLUME and BASIS-vectors are now :
 -----------------------------------------------------------------------------
  energy-cutoff  :      600.00
  volume of cell :       71.18
      direct lattice vectors                 reciprocal lattice vectors
     4.144390287  0.000000000  0.000000000     0.241290016  0.000000000  0.000000000
     0.000000000  4.144390287  0.000000000     0.000000000  0.241290016  0.000000000
     0.000000000  0.000000000  4.144390287     0.000000000  0.000000000  0.241290016
  length of vectors
     4.144390287  4.144390287  4.144390287     0.241290016  0.241290016  0.241290016

VASP's OUTCAR for Ag3Hg, relaxed in r2SCAN+D4
  FREE ENERGIE OF THE ION-ELECTRON SYSTEM (eV)
  ---------------------------------------------------
  free  energy   TOTEN  =      -107.80676303 eV
  energy  without entropy=     -107.79972811  energy(sigma->0) =     -107.80324557
  Edisp (eV):   -0.77227
  in kB      -6.25542    -6.25542    -6.25542    -0.00000     0.00000     0.00000
  external pressure =       -6.26 kB  Pullay stress =        0.00 kB
 VOLUME and BASIS-vectors are now :
 -----------------------------------------------------------------------------
  energy-cutoff  :      600.00
  volume of cell :       71.78
      direct lattice vectors                 reciprocal lattice vectors
     4.155982472  0.000000000  0.000000000     0.240616992  0.000000000  0.000000000
     0.000000000  4.155982472  0.000000000     0.000000000  0.240616992  0.000000000
     0.000000000  0.000000000  4.155982472     0.000000000  0.000000000  0.240616992
  length of vectors
     4.155982472  4.155982472  4.155982472     0.240616992  0.240616992  0.240616992

VASP's OUTCAR for Ag3Hg, relaxed in r2SCAN+rVV10
  FREE ENERGIE OF THE ION-ELECTRON SYSTEM (eV)
  ---------------------------------------------------
  free  energy   TOTEN  =      -104.99821859 eV
  energy  without entropy=     -104.99112323  energy(sigma->0) =     -104.99467091
  in kB      -5.53284    -5.53284    -5.53284     0.00000     0.00000     0.00000
  external pressure =       -5.53 kB  Pullay stress =        0.00 kB
 VOLUME and BASIS-vectors are now :
 -----------------------------------------------------------------------------
  energy-cutoff  :      600.00
  volume of cell :       71.39
      direct lattice vectors                 reciprocal lattice vectors
     4.148381622 -0.000000000  0.000000000     0.241057861  0.000000000  0.000000000
     0.000000000  4.148381622  0.000000000     0.000000000  0.241057861 -0.000000000
     0.000000000  0.000000000  4.148381622    -0.000000000  0.000000000  0.241057861
  length of vectors
     4.148381622  4.148381622  4.148381622     0.241057861  0.241057861  0.241057861

VASP's OUTCAR for Hg gas, relaxed in r2SCAN+D3(BJ)
  FREE ENERGIE OF THE ION-ELECTRON SYSTEM (eV)
  ---------------------------------------------------
  free  energy   TOTEN  =       -48.82505484 eV
  energy  without entropy=      -48.82505484  energy(sigma->0) =      -48.82505484
 Edisp (eV)   -0.00050
  in kB      -0.02071    -0.02031    -0.01994     0.00000     0.00000     0.00000
  external pressure =       -0.02 kB  Pullay stress =        0.00 kB
 VOLUME and BASIS-vectors are now :
 -----------------------------------------------------------------------------
  energy-cutoff  :      600.00
  volume of cell :     1441.88
      direct lattice vectors                 reciprocal lattice vectors
    11.000000000  0.000000000  0.000000000     0.090909091  0.000000000  0.000000000
     0.000000000 11.300000000  0.000000000     0.000000000  0.088495575  0.000000000
     0.000000000  0.000000000 11.600000000     0.000000000  0.000000000  0.086206897
  length of vectors
    11.000000000 11.300000000 11.600000000     0.090909091  0.088495575  0.086206897

VASP's OUTCAR for Hg gas, relaxed in r2SCAN+D4
  FREE ENERGIE OF THE ION-ELECTRON SYSTEM (eV)
  ---------------------------------------------------
  free  energy   TOTEN  =       -48.82503359 eV
  energy  without entropy=      -48.82503359  energy(sigma->0) =      -48.82503359
  Edisp (eV):   -0.00047
  in kB      -0.02064    -0.02024    -0.01989    -0.00000     0.00000     0.00000
  external pressure =       -0.02 kB  Pullay stress =        0.00 kB
 VOLUME and BASIS-vectors are now :
 -----------------------------------------------------------------------------
  energy-cutoff  :      600.00
  volume of cell :     1441.88
      direct lattice vectors                 reciprocal lattice vectors
    11.000000000  0.000000000  0.000000000     0.090909091  0.000000000  0.000000000
     0.000000000 11.300000000  0.000000000     0.000000000  0.088495575  0.000000000
     0.000000000  0.000000000 11.600000000     0.000000000  0.000000000  0.086206897
  length of vectors
    11.000000000 11.300000000 11.600000000     0.090909091  0.088495575  0.086206897

VASP's OUTCAR for Hg gas, relaxed in r2SCAN+rVV10
  FREE ENERGIE OF THE ION-ELECTRON SYSTEM (eV)
  ---------------------------------------------------
  free  energy   TOTEN  =       -47.96823163 eV
  energy  without entropy=      -47.96823163  energy(sigma->0) =      -47.96823163
  in kB      -0.02074    -0.02054    -0.02019    -0.00000     0.00000     0.00000
  external pressure =       -0.02 kB  Pullay stress =        0.00 kB
 VOLUME and BASIS-vectors are now :
 -----------------------------------------------------------------------------
  energy-cutoff  :      600.00
  volume of cell :     1441.88
      direct lattice vectors                 reciprocal lattice vectors
    11.000000000  0.000000000  0.000000000     0.090909091  0.000000000  0.000000000
     0.000000000 11.300000000  0.000000000     0.000000000  0.088495575  0.000000000
     0.000000000  0.000000000 11.600000000     0.000000000  0.000000000  0.086206897
  length of vectors
    11.000000000 11.300000000 11.600000000     0.090909091  0.088495575  0.086206897

VASP's OUTCAR for AgSbO3, relaxed in r2SCAN+D3(BJ)
  FREE ENERGIE OF THE ION-ELECTRON SYSTEM (eV)
  ---------------------------------------------------
  free  energy   TOTEN  =      -277.50319890 eV
  energy  without entropy=     -277.50319890  energy(sigma->0) =     -277.50319890
 Edisp (eV)   -2.42967
  in kB      -5.50135    -5.50135    -5.50135    -0.00000    -0.00000    -0.00000
  external pressure =       -5.50 kB  Pullay stress =        0.00 kB
 VOLUME and BASIS-vectors are now :
 -----------------------------------------------------------------------------
  energy-cutoff  :      600.00
  volume of cell :      270.22
      direct lattice vectors                 reciprocal lattice vectors
     0.000000000  5.131289185  5.131289185    -0.097441400  0.097441400  0.097441400
     5.131289185  0.000000000  5.131289185     0.097441400 -0.097441400  0.097441400
     5.131289185  5.131289185  0.000000000     0.097441400  0.097441400 -0.097441400
  length of vectors
     7.256738758  7.256738758  7.256738758     0.168773455  0.168773455  0.168773455

VASP's OUTCAR for AgSbO3, relaxed in r2SCAN+D4
  FREE ENERGIE OF THE ION-ELECTRON SYSTEM (eV)
  ---------------------------------------------------
  free  energy   TOTEN  =      -277.31303839 eV
  energy  without entropy=     -277.31303839  energy(sigma->0) =     -277.31303839
  Edisp (eV):   -2.23661
  in kB      -5.64640    -5.64640    -5.64640    -0.00000     0.00000    -0.00000
  external pressure =       -5.65 kB  Pullay stress =        0.00 kB
 VOLUME and BASIS-vectors are now :
 -----------------------------------------------------------------------------
  energy-cutoff  :      600.00
  volume of cell :      270.52
      direct lattice vectors                 reciprocal lattice vectors
     0.000000000  5.133198872  5.133198872    -0.097405149  0.097405149  0.097405149
     5.133198872  0.000000000  5.133198872     0.097405149 -0.097405149  0.097405149
     5.133198872  5.133198872 -0.000000000     0.097405149  0.097405149 -0.097405149
  length of vectors
     7.259439463  7.259439463  7.259439463     0.168710667  0.168710667  0.168710667

VASP's OUTCAR for AgSbO3, relaxed in r2SCAN+rVV10
  FREE ENERGIE OF THE ION-ELECTRON SYSTEM (eV)
  ---------------------------------------------------
  free  energy   TOTEN  =      -269.22089097 eV
  energy  without entropy=     -269.22089097  energy(sigma->0) =     -269.22089097
  in kB      -3.80013    -3.80013    -3.80013    -0.00000     0.00000    -0.00000
  external pressure =       -3.80 kB  Pullay stress =        0.00 kB
 VOLUME and BASIS-vectors are now :
 -----------------------------------------------------------------------------
  energy-cutoff  :      600.00
  volume of cell :      270.36
      direct lattice vectors                 reciprocal lattice vectors
     0.000000000  5.132235031  5.132235031    -0.097423442  0.097423442  0.097423442
     5.132235031 -0.000000000  5.132235031     0.097423442 -0.097423442  0.097423442
     5.132235031  5.132235031 -0.000000000     0.097423442  0.097423442 -0.097423442
  length of vectors
     7.258076386  7.258076386  7.258076386     0.168742351  0.168742351  0.168742351
